# A search under pressure: ZrBClO3

DFT here is VASP in r²SCAN+rVV10.

P1 at 20 GPa, as DFT relaxed it:
P21/c; a 4.977, b 10.134, c 4.784, α 90.0, β 107.5, γ 90.0
Zr 4e 0.250 0.380 0.843
B 4e 0.260 0.788 0.306
Cl 4e 0.804 0.516 0.680
O 4e 0.525 0.781 0.885
O 4e 0.653 0.080 0.632
O 4e 0.079 0.747 0.506
Zr has 9 Cl/O at 2.05–2.65 Å; B has 4 O at 1.40–1.55 Å.

VASP's OSZICAR for P1 at 20 GPa, and the stress from its OUTCAR, to which the script adds a correction for the finite basis (the Pulay stress):
       N       E                     dE             d eps       ncg     rms          rms(c)
DAV:   1    -0.285195682876E+03   -0.28520E+03   -0.80717E+00  7640   0.167E+01    0.292E+00
DAV:   2    -0.285021150061E+03    0.17453E+00   -0.34156E-01  8944   0.513E+00    0.154E+00
DAV:   3    -0.285010861077E+03    0.10289E-01   -0.11712E-01  8416   0.136E+00    0.716E-01
DAV:   4    -0.285012377256E+03   -0.15162E-02   -0.26116E-02  8824   0.135E+00    0.278E-01
DAV:   5    -0.285010616299E+03    0.17610E-02   -0.53185E-03  8728   0.624E-01    0.962E-02
DAV:   6    -0.285010630636E+03   -0.14337E-04   -0.12227E-03  8448   0.165E-01    0.321E-02
DAV:   7    -0.285010621032E+03    0.96040E-05   -0.59662E-05  7608   0.680E-02    0.211E-02
DAV:   8    -0.285010614266E+03    0.67658E-05   -0.33836E-05  5976   0.435E-02
   1 F= -.28501061E+03 E0= -.28501061E+03  d E =-.387638E-42
  in kB     193.90060   193.16801   194.27724     0.00000     0.00000     0.38457
  external pressure =      193.78 kB  Pullay stress =        0.00 kB

S1570 at 20 GPa, as DFT relaxed it:
P212121; a 3.344, b 6.779, c 10.213, α 90.0, β 90.0, γ 90.0
Zr 4a 0.710 0.528 0.263
B 4a 0.989 0.808 0.426
Cl 4a 0.744 0.821 0.102
O 4a 0.746 0.641 0.465
O 4a 0.213 0.727 0.311
O 4a 0.202 0.476 0.134
Zr has 9 Cl/O at 2.14–2.69 Å; B has 4 O at 1.44–1.50 Å.

VASP's OSZICAR for S1570 at 20 GPa, and the stress from its OUTCAR, to which the script adds a correction for the finite basis (the Pulay stress):
       N       E                     dE             d eps       ncg     rms          rms(c)
DAV:   1    -0.285412836397E+03   -0.28541E+03   -0.80412E+00  7032   0.150E+01    0.384E+00
DAV:   2    -0.284891546899E+03    0.52129E+00   -0.88541E-01  7936   0.885E+00    0.167E+00
DAV:   3    -0.284887322358E+03    0.42245E-02   -0.24210E-01  7840   0.217E+00    0.100E+00
DAV:   4    -0.284890479964E+03   -0.31576E-02   -0.71255E-02  8088   0.208E+00    0.461E-01
DAV:   5    -0.284884910521E+03    0.55694E-02   -0.15062E-02  7920   0.103E+00    0.124E-01
DAV:   6    -0.284885089966E+03   -0.17945E-03   -0.35733E-03  7824   0.369E-01    0.577E-02
DAV:   7    -0.284885063335E+03    0.26631E-04   -0.25533E-04  7320   0.138E-01    0.392E-02
DAV:   8    -0.284885046789E+03    0.16546E-04   -0.22478E-04  7592   0.112E-01    0.196E-02
DAV:   9    -0.284885035460E+03    0.11329E-04   -0.49429E-05  6112   0.687E-02    0.533E-03
DAV:  10    -0.284885035814E+03   -0.35473E-06   -0.45318E-06  3552   0.153E-02
   1 F= -.28488504E+03 E0= -.28488504E+03  d E =-.768099E-20
  in kB     193.57593   192.77509   193.14019     0.00000     0.00000     0.00000
  external pressure =      193.16 kB  Pullay stress =        0.00 kB

S4 at 20 GPa, as DFT relaxed it:
P21/c; a 5.429, b 9.195, c 5.595, α 90.0, β 117.0, γ 90.0
Zr 4e 0.259 0.136 0.089
B 4e 0.774 0.313 0.163
Cl 4e 0.286 0.497 0.204
O 4e 0.519 0.271 0.978
O 4e 0.013 0.236 0.238
O 4e 0.171 0.932 0.179
Zr has 8 Cl/O at 2.05–2.54 Å; B has 3 O at 1.35–1.37 Å.

VASP's OSZICAR for S4 at 20 GPa, and the stress from its OUTCAR, to which the script adds a correction for the finite basis (the Pulay stress):
       N       E                     dE             d eps       ncg     rms          rms(c)
DAV:   1    -0.287480821571E+03   -0.28748E+03   -0.72735E+00  7368   0.156E+01    0.318E+00
DAV:   2    -0.287199440460E+03    0.28138E+00   -0.48053E-01  8880   0.620E+00    0.157E+00
DAV:   3    -0.287187552931E+03    0.11888E-01   -0.15764E-01  8032   0.158E+00    0.806E-01
DAV:   4    -0.287190622702E+03   -0.30698E-02   -0.47149E-02  8728   0.182E+00    0.387E-01
DAV:   5    -0.287186625935E+03    0.39968E-02   -0.96293E-03  8736   0.844E-01    0.120E-01
DAV:   6    -0.287186683391E+03   -0.57456E-04   -0.17722E-03  8328   0.195E-01    0.361E-02
DAV:   7    -0.287186695545E+03   -0.12155E-04   -0.17974E-04  8552   0.807E-02    0.357E-02
DAV:   8    -0.287186664217E+03    0.31329E-04   -0.48435E-05  7888   0.661E-02    0.104E-02
DAV:   9    -0.287186661288E+03    0.29291E-05   -0.10869E-05  3952   0.221E-02
   1 F= -.28718666E+03 E0= -.28718666E+03  d E =-.535238E-40
  in kB     193.61759   194.35817   193.12938     0.00000     0.00000     0.46030
  external pressure =      193.70 kB  Pullay stress =        0.00 kB

S1 at 20 GPa, as DFT relaxed it:
Pnma; a 5.686, b 6.070, c 7.137, α 90.0, β 90.0, γ 90.0
Zr 4c 0.877 0.250 0.054
B 4c 0.152 0.750 0.533
Cl 4c 0.476 0.750 0.198
O 8d 0.198 0.065 0.026
O 4c 0.522 0.250 0.174
Zr has 8 Cl/O at 2.04–2.69 Å; B has 4 Cl/O at 1.41–1.93 Å.

VASP's OSZICAR for S1 at 20 GPa, and the stress from its OUTCAR, to which the script adds a correction for the finite basis (the Pulay stress):
       N       E                     dE             d eps       ncg     rms          rms(c)
DAV:   1    -0.284824351680E+03   -0.28482E+03   -0.75072E+00  5160   0.158E+01    0.325E+00
DAV:   2    -0.284545964687E+03    0.27839E+00   -0.51206E-01  5992   0.621E+00    0.158E+00
DAV:   3    -0.284531028696E+03    0.14936E-01   -0.15185E-01  5232   0.154E+00    0.769E-01
DAV:   4    -0.284533021487E+03   -0.19928E-02   -0.41724E-02  6032   0.162E+00    0.350E-01
DAV:   5    -0.284530229864E+03    0.27916E-02   -0.93263E-03  6040   0.752E-01    0.148E-01
DAV:   6    -0.284530240405E+03   -0.10541E-04   -0.10885E-03  5648   0.171E-01    0.753E-02
DAV:   7    -0.284530201849E+03    0.38556E-04   -0.26266E-04  6144   0.866E-02    0.232E-02
DAV:   8    -0.284530194643E+03    0.72055E-05   -0.37695E-05  4608   0.524E-02    0.682E-03
DAV:   9    -0.284530191639E+03    0.30041E-05   -0.48412E-06  2720   0.186E-02
   1 F= -.28453019E+03 E0= -.28453019E+03  d E =-.703409E-37
  in kB     193.99811   191.69798   194.15386     0.00000     0.00000     0.00000
  external pressure =      193.28 kB  Pullay stress =        0.00 kB

ZrO2 at 20 GPa, as DFT relaxed it:
Pnma; a 5.463, b 3.245, c 6.360, α 90.0, β 90.0, γ 90.0
Zr 4c 0.745 0.250 0.885
O 4c 0.358 0.250 0.928
O 4c 0.028 0.750 0.835
Zr has 9 O at 2.08–2.45 Å.

VASP's OSZICAR for ZrO2 at 20 GPa, and the stress from its OUTCAR, to which the script adds a correction for the finite basis (the Pulay stress):
       N       E                     dE             d eps       ncg     rms          rms(c)
DAV:   1    -0.188095447348E+03   -0.18810E+03   -0.52089E+00  6440   0.157E+01    0.218E+00
DAV:   2    -0.187987617960E+03    0.10783E+00   -0.23180E-01  8344   0.487E+00    0.105E+00
DAV:   3    -0.187975846918E+03    0.11771E-01   -0.47909E-02  7512   0.117E+00    0.497E-01
DAV:   4    -0.187974720373E+03    0.11265E-02   -0.12147E-02  7672   0.801E-01    0.101E-01
DAV:   5    -0.187974647322E+03    0.73051E-04   -0.78521E-04  7752   0.221E-01    0.599E-02
DAV:   6    -0.187974527243E+03    0.12008E-03   -0.22447E-04  7312   0.128E-01    0.775E-03
DAV:   7    -0.187974527524E+03   -0.28133E-06   -0.50860E-06  3752   0.181E-02
   1 F= -.18797453E+03 E0= -.18797453E+03  d E =-.184533E-38
  in kB     191.25696   190.74849   191.14400     0.00000     0.00000     0.00000
  external pressure =      191.05 kB  Pullay stress =        0.00 kB

ZrCl4 at 20 GPa, as DFT relaxed it:
I41/a (origin choice 1); a 5.462, b 5.462, c 11.656, α 90.0, β 90.0, γ 90.0
Zr 4a 0.000 0.500 0.250
Cl 16f 0.741 0.844 0.576
Zr has 8 Cl at 2.46–2.56 Å.

VASP's OSZICAR for ZrCl4 at 20 GPa, and the stress from its OUTCAR, to which the script adds a correction for the finite basis (the Pulay stress):
       N       E                     dE             d eps       ncg     rms          rms(c)
DAV:   1    -0.113078904943E+03   -0.11308E+03   -0.38596E+00  5412   0.114E+01    0.261E+00
DAV:   2    -0.113055632827E+03    0.23272E-01   -0.95157E-02  5948   0.207E+00    0.155E+00
DAV:   3    -0.113052806482E+03    0.28263E-02   -0.36747E-02  5964   0.893E-01    0.537E-01
DAV:   4    -0.113053480998E+03   -0.67452E-03   -0.16618E-03  6140   0.256E-01    0.132E-01
DAV:   5    -0.113053413027E+03    0.67971E-04   -0.18206E-04  5828   0.822E-02    0.386E-02
DAV:   6    -0.113053388046E+03    0.24980E-04   -0.80210E-05  5508   0.402E-02    0.135E-02
DAV:   7    -0.113053387146E+03    0.89993E-06   -0.19825E-06  3132   0.875E-03
   1 F= -.11305339E+03 E0= -.11305339E+03  d E =-.245147E-51
  in kB     196.34521   196.34521   196.45816     0.00000    -0.00000     0.00000
  external pressure =      196.38 kB  Pullay stress =        0.00 kB
